# Inelastic neutron scattering: Ga2Ir3Pb3O12, polymorph S23

The nominal charges in Ga2Ir3Pb3O12 are Ga +3, Ir +4, Pb +2 and O -2.

Inelastic neutron scattering of polymorph S23: peaks of a powder's coherent one-phonon spectrum at 20 K, from the learned potential's phonons, averaged over Q from 2 to 10 1/Å
A peak is a bin, 1.08 meV wide, that stands over three combined standard errors above the dip between it and any higher one. The search starts after the first bin that lies wholly above 0.1 THz, and at most the ten highest are listed.
| Energy (meV) | THz | S (fm² per meV and atom) | Standard error of S over ten batches of directions |
| --- | --- | --- | --- |
| 5.9 | 1.43 | 0.1215 | ±0.0033 |
| 10.2 | 2.47 | 0.1217 | ±0.0015 |
| 21.0 | 5.07 | 0.0848 | ±0.0014 |
| 26.3 | 6.37 | 0.0420 | ±0.0012 |
| 40.3 | 9.75 | 0.0516 | ±0.0015 |
| 57.5 | 13.91 | 0.0418 | ±0.0005 |
| 60.8 | 14.69 | 0.0486 | ±0.0017 |
| 64.0 | 15.47 | 0.0523 | ±0.0008 |
| 67.2 | 16.25 | 0.0429 | ±0.0004 |
| 73.7 | 17.81 | 0.0438 | ±0.0009 |

Limits and warnings
The bars cover the sampling alone. Incoherent scattering, absorption, scattering by several phonons and the modes' widths are left out, as is which Q and E an instrument can reach.
For Ga in S23 42% of the rms force isn't harmonic at 600 K, so that element's motion is rough from there.
No separate long-range electric term is added to the phonons, so the splitting of longitudinal from transverse optical modes is missing at Γ and rough near it.
Neutrons are strongly absorbed by natural Ir, and that absorption is left out.
The potential has no spins, and magnetic scattering is left out.

Wall time and hardware
The phonons, the pair distributions and the neutron spectra together, in the learned potential, for S23 (40 atoms in the cell): 69 s on one H100 and 20 CPU cores, both shared with up to five other calculations.
